# Excerpts of the magnetic runs: ZnFeNiI6 (part 4 of 4)

These runs are our DFT code's, and start from VASP's structure. Unless another functional is named they are based on r²SCAN, with a Hubbard U where the polymorph has one.

The nominal charges in ZnFeNiI6 are Zn +2, Fe +2, Ni +2 and I -1.



Classical Monte Carlo on the fitted couplings, without anisotropy, polymorph S194. The order parameter m is the root of the spins' share in their strongest wavevector, and the other columns are the largest cell's. χ is from the net moment's mean square with nothing subtracted, so in a cell with a net moment it grows with the cell
T (K)  m, 480 spins  m, 896 spins  m, 3840 spins  C (k_B a spin)  χ (μB/T a spin)  net moment / saturation  wavevector
2.62   0.835         0.846         0.584          1.03            0.0561           0.005                    0.15 0 0.75
3.48   0.754         0.723         0.561          0.91            0.0562           0.005                    0.15 0 0.75
4.62   0.677         0.682         0.551          1.22            0.0607           0.006                    0.15 0 0.25
5.71   0.647         0.754         0.600          1.17            0.0542           0.007                    0.15 0 0.75
7.58   0.598         0.702         0.529          1.11            0.0626           0.008                    0.15 0 0.75
10     0.552         0.678         0.489          1.03            0.0639           0.010                    0.15 0 0
12.4   0.515         0.592         0.458          1.25            0.0655           0.011                    0.15 0 0.75
16.5   0.361         0.481         0.361          1.25            0.0717           0.013                    0.15 0 0.75
20.4   0.298         0.299         0.168          1.27            0.0753           0.015                    0.15 0 0.5
27.1   0.246         0.198         0.107          0.75            0.0808           0.018                    0.15 0 0.75

Peaks in that Monte Carlo, polymorph S194
spins  peak of m's variance (K)  maximum of smoothed C (K)  its height (k_B a spin)
480    4.24                      14.3                       1.47
896    8.13                      17.7                       1.70
3840   8.66                      14.3                       1.46
peak of m's variance for 8 sets of couplings drawn from the fit's errors, each cooled through half as many temperatures, 480 spins (K): 6.72, 5.18, 8.77, 5.23, 3.18, 8.15, 4.45, 6.75
their standard deviation (K): 1.89
m at the lowest temperature (2 K), from the smallest cell to the largest: 0.828, 0.731, 0.568
the largest cell's strongest wavevector at the 22 temperatures below the peak: 0.15 0 0.75 at 13; 0.15 0 0.25 at 7; 0.15 0 0 at 1; 0.15 0 0.5 at 1
its highest m there: 0.666, too low to establish an order with one wavevector

The lowest order after its own relaxation in r²SCAN+U+D4, polymorph S194
state         atoms  volume (Å³ an atom)  space group  E (eV)         gap (eV)  moments (μB)
lowest order  18     33.613               Pm           -117657.12281  1.868     Fe +3.68,+3.68 Ni -1.63,-1.62 I |m| 0.00 to 0.13



Our DFT code, the lowest of the runs with spin–orbit coupling, polymorph S194. Fully relativistic potentials give this energy a zero of its own.
  R²SCAN+U gives a shell that isn't half full too little orbital moment, in an f shell by several times, so its orbital and total
  moments here are unreliable
Magnetization: |M| = 4.0112 μB,  M = (+4.0112, +0.0000, -0.0000) μB
E sigma→0 (E₀):  -117500.543111 eV
--- Hubbard shell moments (per corrected site; Tr N in electrons; μ in μ_B) ---
  shell 0 (Fe): Tr N=6.2922  μ_S=(+3.6917, +0.0000, +0.0000)  μ_L=(+0.0714, +0.0001, +0.0000)  μ=(+3.7631, +0.0001, +0.0000)
  shell 1 (Fe): Tr N=6.2908  μ_S=(+3.6933, -0.0000, -0.0000)  μ_L=(+0.0714, -0.0001, -0.0000)  μ=(+3.7646, -0.0001, -0.0000)
  shell 2 (Ni): Tr N=8.3891  μ_S=(-1.5942, -0.0000, -0.0000)  μ_L=(-0.0737, +0.0000, +0.0001)  μ=(-1.6678, +0.0000, +0.0001)
  shell 3 (Ni): Tr N=8.3915  μ_S=(-1.5916, -0.0000, +0.0000)  μ_L=(-0.0734, +0.0001, +0.0001)  μ=(-1.6650, +0.0000, +0.0001)

Our DFT code, high-frequency dielectric tensor by linear response in HSE06, polymorph S194, and the hybrid's share of exact exchange
  4.762   -0.001    0.000
 -0.001    4.914   -0.060
  0.000   -0.060    3.951
3 / trace = 3 / 13.627 = 0.22
Our DFT code warned that the k-mesh looks too coarse for this response.

On the structure relaxed in r2SCAN+EpsX+D4, polymorph S194 (18 atoms, Pm, 33.06 Å³ an atom). The gaps are between the points of a coarse k-mesh, and so are upper limits
method and order                E (eV)         gap (eV)  net moment (μB)  moments (μB)
r2SCAN+EpsX+D4, lowest order    -117654.59164  3.493     4.0              Fe +3.67,+3.68 Ni -1.63,-1.62 I |m| 0.00 to 0.14
r2SCAN+EpsX+D4, parallel spins  -117654.58736  3.482     12.0             Fe +3.68,+3.68 Ni +1.63,+1.63 I |m| 0.00 to 0.14
HSE06+D4, lowest order          -117498.68779  2.462     4.0              Fe +3.64,+3.65 Ni -1.56,-1.56 I |m| 0.00 to 0.15

The lowest order's own cell after that relaxation, and its moments over 0.3 μB, polymorph S194
a =   4.1139   0.0007   0.0015  (Å; length 4.114)
b =  -0.0006   7.0056   0.0182  (Å; length 7.006)
c =   0.0017  -0.2672  20.6471  (Å; length 20.649)
element  fractional position   moment (μB)
Fe       0.4874 0.6525 0.1544  +3.67
Fe       0.9876 0.1527 0.1545  +3.68
Ni       0.9883 0.1370 0.8308  -1.63
Ni       0.4881 0.6373 0.8310  -1.62

Starting structure, polymorph S195, as r²SCAN+rVV10 relaxed it
atoms  volume (Å³ an atom)
18     32.423

Our DFT code, linear response in r²SCAN+U, polymorph S195, in a first state, with U in = Fe 4.0 eV, Ni 4.0 eV, cell repeated 2×1×1
Crystal: 36 atoms, lattice volume = 1167.238 Å³
Fe (atom 0 and its equivalents): n₀ = 6.2787, χ₀ = -0.1042 eV⁻¹, χ = -0.0768 eV⁻¹, U = 3.418 eV
Fe (atom 1 and its equivalents): n₀ = 6.2796, χ₀ = -0.1042 eV⁻¹, χ = -0.0768 eV⁻¹, U = 3.418 eV
Ni (atom 2 and its equivalents): n₀ = 8.4040, χ₀ = -0.1818 eV⁻¹, χ = -0.1051 eV⁻¹, U = 4.015 eV
Ni (atom 3 and its equivalents): n₀ = 8.4010, χ₀ = -0.1807 eV⁻¹, χ = -0.1048 eV⁻¹, U = 4.007 eV

Our DFT code, linear response in r²SCAN+U, polymorph S195, in the lowest state of the search below, with U in = Fe 3.42 eV, Ni 4.01 eV, cell repeated 2×1×1
Crystal: 36 atoms, lattice volume = 1167.238 Å³
Fe (atom 0 and its equivalents): n₀ = 6.2983, χ₀ = -0.1146 eV⁻¹, χ = -0.0827 eV⁻¹, U = 3.362 eV
Fe (atom 1 and its equivalents): n₀ = 6.2992, χ₀ = -0.1146 eV⁻¹, χ = -0.0827 eV⁻¹, U = 3.361 eV
Ni (atom 2 and its equivalents): n₀ = 8.4037, χ₀ = -0.1819 eV⁻¹, χ = -0.1063 eV⁻¹, U = 3.913 eV
Ni (atom 3 and its equivalents): n₀ = 8.4008, χ₀ = -0.1808 eV⁻¹, χ = -0.1060 eV⁻¹, U = 3.902 eV

U by element, polymorph S195. The U used comes from the state before the last search, as the mean over that element's sites, and the last column is how far it moves when recalculated in that search's lowest state
element  U used (eV)  from             change (eV)
Fe       3.42         linear response  -0.06
Ni       4.01         linear response  -0.1

Occupation-matrix control in r²SCAN+U, polymorph S195, Fe with 6 electrons: 9 of 9 starts converged (the shell has 5 high-spin fillings), and the lowest 9 are listed
start                         above lowest (eV an ion)  gap (eV)  moments (μB)
↑ z2 xz yz x2-y2 xy, ↓ yz     0.0000                    1.89      Fe +3.66,+3.66 Ni +1.60,+1.60 I |m| 0.00 to 0.14
↑ z2 xz yz x2-y2 xy, ↓ xz     0.0003                    1.89      Fe +3.66,+3.66 Ni +1.60,+1.60 I |m| 0.00 to 0.14
↑ z2 xz yz x2-y2 xy, ↓ xy     0.0015                    1.88      Fe +3.67,+3.67 Ni +1.60,+1.60 I |m| 0.00 to 0.14
↑ z2 xz yz x2-y2 xy, ↓ z2     0.5826                    1.43      Fe +3.70,+3.70 Ni +1.60,+1.60 I |m| 0.00 to 0.13
↑ z2 xz yz x2-y2 xy, ↓ x2-y2  0.6049                    1.42      Fe +3.72,+3.72 Ni +1.59,+1.60 I |m| 0.00 to 0.14
↑ z2 xz yz xy, ↓ xz xy        1.4310                    0.29      Fe +2.26,+2.26 Ni +1.59,+1.60 I |m| 0.00 to 0.13
↑ z2 xz yz xy, ↓ yz xy        1.4316                    0.29      Fe +2.26,+2.26 Ni +1.59,+1.60 I |m| 0.00 to 0.13
↑ xz yz xy, ↓ xz yz xy        2.1181                    1.89      Fe +0.00,+0.00 Ni +1.59,+1.60 I |m| 0.00 to 0.13
↑ z2 xz xy, ↓ z2 xz xy        3.4694                    1.01      Fe +0.00,+0.00 Ni +1.59,+1.60 I |m| 0.00 to 0.13

Occupation-matrix control in r²SCAN+U, polymorph S195, Ni with 8 electrons: 12 of 12 starts converged (the shell has 10 high-spin fillings), and the lowest 10 are listed
start                               above lowest (eV an ion)  gap (eV)  moments (μB)
↑ xz yz x2-y2 xy, ↓ xz yz x2-y2 xy  0.0000                    1.90      Fe +3.67,+3.67 Ni -1.59,-1.60 I |m| 0.00 to 0.13
↑ z2 xz yz x2-y2 xy, ↓ xz yz xy     0.0029                    1.88      Fe +3.67,+3.67 Ni +1.60,+1.60 I |m| 0.00 to 0.14
↑ z2 xz yz x2-y2 xy, ↓ z2 xz yz     0.0029                    1.89      Fe +3.67,+3.67 Ni +1.60,+1.60 I |m| 0.00 to 0.14
↑ z2 xz yz x2-y2 xy, ↓ z2 x2-y2 xy  0.0029                    1.88      Fe +3.67,+3.67 Ni +1.60,+1.60 I |m| 0.00 to 0.14
↑ z2 xz yz x2-y2 xy, ↓ z2 xz x2-y2  0.0029                    1.88      Fe +3.67,+3.67 Ni +1.60,+1.60 I |m| 0.00 to 0.14
↑ z2 xz yz x2-y2 xy, ↓ z2 yz x2-y2  0.0029                    1.88      Fe +3.67,+3.67 Ni +1.60,+1.60 I |m| 0.00 to 0.14
↑ z2 xz yz x2-y2 xy, ↓ z2 xz xy     0.6778                    1.24      Fe +3.67,+3.67 Ni +1.70,+1.70
↑ z2 xz yz x2-y2 xy, ↓ xz x2-y2 xy  0.6778                    1.24      Fe +3.67,+3.67 Ni +1.70,+1.70
↑ z2 xz yz x2-y2 xy, ↓ z2 yz xy     0.6779                    1.24      Fe +3.67,+3.67 Ni +1.70,+1.70
↑ z2 xz yz x2-y2 xy, ↓ yz x2-y2 xy  0.6779                    1.24      Fe +3.67,+3.67 Ni +1.70,+1.70

U-ramping in r²SCAN+U, polymorph S195
share of U  E (eV)         gap (eV)
0           -117657.37147  0.0
0.1         -117657.11512  0.751
0.2         -117656.79354  1.047
0.4         -117656.17907  1.423
0.6         -117655.60056  1.604
0.8         -117655.05676  1.74
1           -117654.54767  1.884

The routes to the ground state at that U, polymorph S195. Each is named for its start, which the run is free to leave. The fillings tried have the nominal charge's count of electrons, or one within an electron of it. Where none of them beat the state that the search began with, an element's lowest filling is that state's
route                          E (eV)         gap (eV)  moments (μB)
lowest of all                  -117654.56425  1.899     Fe +3.67,+3.67 Ni -1.59,-1.60 I |m| 0.00 to 0.13
each element's lowest filling  -117654.56147  1.887     Fe +3.67,+3.66 Ni +1.60,+1.60 I |m| 0.00 to 0.14
Our code's search              -117654.56425  1.899     Fe +3.67,+3.67 Ni -1.59,-1.60 I |m| 0.00 to 0.13
U-ramping                      -117654.54767  1.884     Fe +3.67,+3.68 Ni +1.60,+1.60 I |m| 0.00 to 0.14

The state that goes on, after relaxation of the cell and atoms in r²SCAN+U+D4, polymorph S195
state      atoms  volume (Å³ an atom)  space group  E (eV)         gap (eV)  moments (μB)
filling 1  18     33.6                 Cm           -117657.11981  1.852     Fe +3.69,+3.69 Ni +1.62,+1.63 I |m| 0.00 to 0.13

The primitive cell to which the supercells and wavevectors below refer, and its spins, polymorph S195
a =  -0.0018   4.0962   0.0018  (Å; length 4.096)
b =  -0.3314   0.0032   7.0712  (Å; length 7.079)
c =  20.8857  -2.0572  -0.0931  (Å; length 20.987)
element  fractional position   moment (μB)
Fe       0.4335 0.0031 0.8652  +3.69
Fe       0.9335 0.5024 0.8649  +3.69
Ni       0.7703 0.4619 0.5403  +1.62
Ni       0.2702 0.9623 0.5401  +1.63

Collinear spin orders in r²SCAN+U, polymorph S195: the lowest 14 of 45, each against parallel spins in its own supercell (rows of the matrix on the primitive cell)
supercell    spins         above parallel (meV a primitive cell)  gap (eV)
100/011/003  uuuudduudduu  -4.030                                 1.87
100/010/001  uudd          -3.906                                 1.87
100/011/002  uuuudduu      -3.849                                 1.87
100/011/003  uududduududd  -0.842                                 1.90
100/011/003  uudduddudduu  -0.784                                 1.90
100/011/003  uuududdddduu  -0.224                                 1.90
100/011/003  uuuuududdddd  -0.053                                 1.90
101/010/002  uuuudduu      0.039                                  1.85
100/011/002  udduduud      0.297                                  1.92
100/011/002  uuuddddu      0.533                                  1.92
100/011/002  uududdud      1.241                                  1.92
100/011/002  ududdudu      1.607                                  1.92
100/011/002  uuuudddd      1.752                                  1.92
100/011/003  uuuududduddu  1.756                                  1.90

The order that is called the lowest from here on, polymorph S195
uuuudduudduu in 100/011/003
By total energy a primitive cell, a run in another supercell lies below it, because the two supercells' parallel starts differ by more than its lead over that run. That can come from their k-meshes, or from a parallel start trapped in a higher state, which would flatter its supercell's orders, so this order may not be the lowest.

Heisenberg fit, E = −Σ J s·s′ over pairs of unit spins within 13.5 Å, polymorph S195: 45 orders, rms energy 15.777 meV, rms miss of an order that is left out 0.583 meV
pair   distance (Å)  pairs a cell  J (meV)  error (meV)
Fe–Fe  4.08–4.10     6             0.831    0.034
Fe–Fe  7.08–7.10     6             -0.065   0.031
Fe–Fe  8.18–8.19     6             -0.467   0.021
Fe–Fe  10.81–10.84   12            -0.049   0.019
Fe–Fe  12.26–12.29   6             -0.007   0.025
Fe–Ni  6.77–6.78     2             -0.066   0.062
Fe–Ni  7.88–7.92     8             -0.043   0.022
Fe–Ni  7.94–7.94     4             -0.113   0.049
Fe–Ni  9.75–9.79     6             -0.089   0.030
Fe–Ni  9.82–9.84     6             -0.118   0.028
Fe–Ni  10.57–10.59   4             -0.033   0.031
Fe–Ni  10.63–10.67   8             0.027    0.026
Fe–Ni  12.71–12.74   8             -0.049   0.024
Fe–Ni  12.76–12.81   12            0.025    0.032
Fe–Ni  12.81–12.81   4             0.030    0.038
Ni–Ni  4.09–4.10     6             3.076    0.035
Ni–Ni  7.08–7.09     6             0.063    0.030
Ni–Ni  8.18–8.19     6             -0.975   0.021
Ni–Ni  10.81–10.84   12            0.010    0.018
Ni–Ni  12.26–12.29   6             -0.061   0.025






The lowest order after its own relaxation in r²SCAN+U+D4, polymorph S195. A supercell has its own k-mesh, so this energy doesn't compare with the primitive cell's
state         atoms  volume (Å³ an atom)  space group  E (eV)        gap (eV)  moments (μB)
lowest order  54     33.575               Cm           -352971.4357  1.861     Fe +3.68,+3.68,-3.68,-3.68,-3.68,-3.68 Ni +1.62,+1.63,+1.62,+1.63,+1.62,+1.63 I |m| 0.00 to 0.13



Our DFT code, the lowest of the runs with spin–orbit coupling, polymorph S195. Fully relativistic potentials give this energy a zero of its own.
  R²SCAN+U gives a shell that isn't half full too little orbital moment, in an f shell by several times, so its orbital and total
  moments here are unreliable
Magnetization: |M| = 3.9469 μB,  M = (+2.5625, -1.7890, -2.4105) μB
E sigma→0 (E₀):  -352501.682251 eV
--- Hubbard shell moments (per corrected site; Tr N in electrons; μ in μ_B) ---
  shell 0 (Fe): Tr N=6.2929  μ_S=(+2.3971, -1.6729, -2.2529)  μ_L=(+0.0510, -0.0330, -0.0391)  μ=(+2.4481, -1.7059, -2.2920)
  shell 1 (Fe): Tr N=6.2935  μ_S=(+2.3968, -1.6727, -2.2526)  μ_L=(+0.0511, -0.0326, -0.0385)  μ=(+2.4479, -1.7053, -2.2911)
  shell 2 (Ni): Tr N=8.3904  μ_S=(+1.0344, -0.7220, -0.9723)  μ_L=(+0.0493, -0.0333, -0.0451)  μ=(+1.0837, -0.7553, -1.0174)
  shell 3 (Ni): Tr N=8.3882  μ_S=(+1.0361, -0.7231, -0.9739)  μ_L=(+0.0496, -0.0334, -0.0452)  μ=(+1.0856, -0.7566, -1.0191)
  shell 4 (Fe): Tr N=6.2923  μ_S=(-2.3975, +1.6732, +2.2533)  μ_L=(-0.0511, +0.0331, +0.0390)  μ=(-2.4486, +1.7063, +2.2924)
  (the other shells' lines are left out)

Our DFT code, high-frequency dielectric tensor by linear response in HSE06, polymorph S195, and the hybrid's share of exact exchange
  3.920    0.008    0.026
  0.008    4.749   -0.001
  0.026   -0.001    4.903
3 / trace = 3 / 13.572 = 0.221
Our DFT code warned that the k-mesh looks too coarse for this response.

On the structure relaxed in r2SCAN+EpsX+D4, polymorph S195 (54 atoms, Cm, 33.008 Å³ an atom). The gaps are between the points of a coarse k-mesh, and so are upper limits
method and order                E (eV)         gap (eV)  net moment (μB)  moments (μB)
r2SCAN+EpsX+D4, lowest order    -352963.77322  3.509     4.0              Fe +3.67,+3.67,-3.67,-3.67,-3.67,-3.67 Ni +1.63,+1.63,+1.63,+1.63,+1.63,+1.63 I |m| 0.00 to 0.13
r2SCAN+EpsX+D4, parallel spins  -352963.7546   3.5       36.0             Fe +3.68,+3.67,+3.68,+3.68,+3.68,+3.67 Ni +1.63,+1.63,+1.63,+1.63,+1.63,+1.63 I |m| 0.00 to 0.14
HSE06+D4, lowest order          -352496.14888  2.501     4.0              Fe +3.64,+3.64,-3.64,-3.64,-3.64,-3.64 Ni +1.56,+1.56,+1.56,+1.56,+1.56,+1.56 I |m| 0.00 to 0.15

The lowest order's own cell after that relaxation, and its moments over 0.3 μB, polymorph S195
a =   0.0003  -4.1183  -0.0000  (Å; length 4.118)
b =  -0.9900   0.0003  20.9684  (Å; length 20.992)
c = -20.3158  -2.0579  -6.8913  (Å; length 21.551)
element  fractional position   moment (μB)
Fe       0.4314 0.7139 0.1354  +3.67
Fe       0.9314 0.8804 0.1355  +3.67
Ni       0.7699 0.9735 0.4590  +1.63
Ni       0.2699 0.1403 0.4591  +1.63
Fe       0.4314 0.0473 0.1354  -3.67
Fe       0.9314 0.2138 0.1356  -3.67
Ni       0.7700 0.3068 0.4589  +1.63
Ni       0.2699 0.4736 0.4591  +1.63
Fe       0.4313 0.3806 0.1356  -3.67
Fe       0.9314 0.5471 0.1356  -3.67
Ni       0.7700 0.6401 0.4589  +1.63
Ni       0.2698 0.8069 0.4591  +1.63

Starting structure, polymorph S196, as r²SCAN+rVV10 relaxed it
atoms  volume (Å³ an atom)
18     32.342

Our DFT code, linear response in r²SCAN+U, polymorph S196, in a first state, with U in = Fe 4.0 eV, Ni 4.0 eV, cell repeated 2×1×1
Crystal: 36 atoms, lattice volume = 1164.323 Å³
Fe (atom 0 and its equivalents): n₀ = 6.2779, χ₀ = -0.1042 eV⁻¹, χ = -0.0775 eV⁻¹, U = 3.309 eV
Fe (atom 1 and its equivalents): n₀ = 6.2794, χ₀ = -0.1045 eV⁻¹, χ = -0.0776 eV⁻¹, U = 3.311 eV
Ni (atom 2 and its equivalents): n₀ = 8.4046, χ₀ = -0.1822 eV⁻¹, χ = -0.1063 eV⁻¹, U = 3.914 eV
Ni (atom 3 and its equivalents): n₀ = 8.4016, χ₀ = -0.1808 eV⁻¹, χ = -0.1060 eV⁻¹, U = 3.905 eV

Our DFT code, linear response in r²SCAN+U, polymorph S196, in the lowest state of the search below, with U in = Fe 3.31 eV, Ni 3.91 eV, cell repeated 2×1×1
Crystal: 36 atoms, lattice volume = 1164.323 Å³
Fe (atom 0 and its equivalents): n₀ = 6.3029, χ₀ = -0.1159 eV⁻¹, χ = -0.0825 eV⁻¹, U = 3.497 eV
Fe (atom 1 and its equivalents): n₀ = 6.3040, χ₀ = -0.1162 eV⁻¹, χ = -0.0826 eV⁻¹, U = 3.501 eV
Ni (atom 2 and its equivalents): n₀ = 8.4085, χ₀ = -0.1840 eV⁻¹, χ = -0.1057 eV⁻¹, U = 4.021 eV
Ni (atom 3 and its equivalents): n₀ = 8.4055, χ₀ = -0.1826 eV⁻¹, χ = -0.1054 eV⁻¹, U = 4.012 eV



Occupation-matrix control in r²SCAN+U, polymorph S196, Fe with 6 electrons: 9 of 9 starts converged (the shell has 5 high-spin fillings), and the lowest 9 are listed
start                         above lowest (eV an ion)  gap (eV)  moments (μB)
↑ z2 xz yz x2-y2 xy, ↓ xz     0.0000                    1.86      Fe +3.66,+3.66 Ni +1.59,+1.59 I |m| 0.00 to 0.14
↑ z2 xz yz x2-y2 xy, ↓ xy     0.0008                    1.86      Fe +3.66,+3.66 Ni +1.59,+1.59 I |m| 0.00 to 0.14
↑ z2 xz yz x2-y2 xy, ↓ yz     0.0058                    1.86      Fe +3.66,+3.66 Ni +1.59,+1.59 I |m| 0.00 to 0.14
↑ z2 xz yz x2-y2 xy, ↓ x2-y2  0.5690                    1.44      Fe +3.70,+3.70 Ni +1.59,+1.59 I |m| 0.00 to 0.14
↑ z2 xz yz x2-y2 xy, ↓ z2     0.6407                    1.42      Fe +3.70,+3.70 Ni +1.59,+1.59 I |m| 0.00 to 0.14
↑ xz yz x2-y2 xy, ↓ xz yz     1.4037                    0.37      Fe +2.27,+2.27 Ni +1.59,+1.59 I |m| 0.00 to 0.14
↑ xz yz x2-y2 xy, ↓ xz xy     1.4230                    0.32      Fe +2.26,+2.26 Ni +1.59,+1.59 I |m| 0.00 to 0.14
↑ xz yz xy, ↓ xz yz xy        2.1006                    1.86      Fe +0.00,+0.00 Ni +1.59,+1.59 I |m| 0.00 to 0.14
↑ xz yz x2-y2, ↓ xz yz x2-y2  3.4029                    1.35      Fe +0.00,+0.00 Ni +1.59,+1.59 I |m| 0.00 to 0.14

Occupation-matrix control in r²SCAN+U, polymorph S196, Ni with 8 electrons: 12 of 12 starts converged (the shell has 10 high-spin fillings), and the lowest 10 are listed
start                               above lowest (eV an ion)  gap (eV)  moments (μB)
↑ z2 xz yz x2-y2 xy, ↓ xz yz xy     0.0000                    1.86      Fe +3.66,+3.66 Ni +1.59,+1.59 I |m| 0.00 to 0.14
↑ z2 xz yz x2-y2 xy, ↓ z2 xz yz     0.0000                    1.86      Fe +3.66,+3.66 Ni +1.59,+1.59 I |m| 0.00 to 0.14
↑ z2 xz yz x2-y2 xy, ↓ z2 x2-y2 xy  0.0000                    1.86      Fe +3.66,+3.66 Ni +1.59,+1.59 I |m| 0.00 to 0.14
↑ z2 xz yz x2-y2 xy, ↓ z2 yz x2-y2  0.0000                    1.86      Fe +3.66,+3.66 Ni +1.59,+1.59 I |m| 0.00 to 0.14
↑ z2 xz yz x2-y2 xy, ↓ z2 xz x2-y2  0.0000                    1.86      Fe +3.66,+3.66 Ni +1.59,+1.59 I |m| 0.00 to 0.14
↑ z2 xz yz x2-y2 xy, ↓ z2 yz xy     0.6614                    1.28      Fe +3.66,+3.66 Ni +1.68,+1.68
↑ z2 xz yz x2-y2 xy, ↓ yz x2-y2 xy  0.6614                    1.27      Fe +3.66,+3.66 Ni +1.68,+1.68
↑ z2 xz yz x2-y2 xy, ↓ xz x2-y2 xy  0.6625                    1.27      Fe +3.66,+3.66 Ni +1.68,+1.69
↑ z2 xz yz x2-y2 xy, ↓ z2 xz xy     0.6626                    1.27      Fe +3.66,+3.66 Ni +1.68,+1.69
↑ xz yz x2-y2 xy, ↓ xz yz x2-y2 xy  0.7109                    1.10      Fe +3.66,+3.66 Ni -0.13,+0.14 I |m| 0.00 to 0.14

U-ramping in r²SCAN+U, polymorph S196
share of U  E (eV)         gap (eV)
0           -117657.47488  0.657
0.1         -117657.14429  0.938
0.2         -117656.8266   1.211
0.4         -117656.22177  1.483
0.6         -117655.6531   1.597
0.8         -117655.11843  1.722
1           -117654.61682  1.86

The routes to the ground state at that U, polymorph S196. Each is named for its start, which the run is free to leave. The fillings tried have the nominal charge's count of electrons, or one within an electron of it. Where none of them beat the state that the search began with, an element's lowest filling is that state's
route                          E (eV)         gap (eV)  moments (μB)
lowest of all                  -117654.61843  1.859     Fe +3.66,+3.66 Ni +1.59,+1.59 I |m| 0.00 to 0.14
each element's lowest filling  -117654.61843  1.858     Fe +3.66,+3.66 Ni +1.59,+1.59 I |m| 0.00 to 0.14
Our code's search              -117654.61689  1.873     Fe +3.66,+3.66 Ni -1.59,-1.59 I |m| 0.00 to 0.14
U-ramping                      -117654.61682  1.86      Fe +3.66,+3.66 Ni +1.59,+1.59 I |m| 0.00 to 0.14

Unlike fillings after relaxation of the cell and atoms in r²SCAN+U+D4, polymorph S196. The spin orders are calculated on filling 2
state      atoms  volume (Å³ an atom)  space group  E (eV)         gap (eV)  moments (μB)
filling 1  18     33.556               P1           -117657.18986  1.826     Fe +3.68,+3.68 Ni +1.62,+1.62 I |m| 0.00 to 0.13
filling 2  18     33.557               P1           -117657.19021  1.826     Fe +3.68,+3.68 Ni +1.62,+1.62 I |m| 0.00 to 0.13
filling 3  18     33.369               P1           -117655.70751  0.971     Fe +3.68,+3.68 Ni +0.18,+0.18

The same in HSE06+D4, polymorph S196
state      E (eV)         gap (eV)  moments (μB)
filling 2  -117498.60875  2.421     Fe +3.66,+3.66 Ni +1.57,+1.57 I |m| 0.00 to 0.15
filling 3  -117497.461    2.031     Fe +3.66,+3.66 Ni +0.09,-0.08 I |m| 0.00 to 0.14

The primitive cell to which the supercells and wavevectors below refer, and its spins, polymorph S196
a =   4.0783  -0.0002   0.0004  (Å; length 4.078)
b =   0.0001   7.1111   0.0181  (Å; length 7.111)
c =  -2.0563   3.3498  20.8357  (Å; length 21.203)
element  fractional position   moment (μB)
Fe       0.4367 0.8798 0.1786  +3.68
Fe       0.9369 0.3800 0.1780  +3.68
Ni       0.7721 0.5300 0.8538  +1.62
Ni       0.2717 0.0311 0.8536  +1.62

Collinear spin orders in r²SCAN+U, polymorph S196: the lowest 14 of 52, each against parallel spins in its own supercell (rows of the matrix on the primitive cell)
supercell    spins         above parallel (meV a primitive cell)  gap (eV)
100/011/002  uuuudduu      -5.764                                 1.83
100/011/003  uuuudduudduu  -5.282                                 1.83
101/010/003  uudddudduddd  -5.125                                 1.83
101/010/003  uuuudduudduu  -5.058                                 1.83
101/010/003  uuuudduuduuu  -4.455                                 1.82
100/010/001  uudd          -4.144                                 1.83
101/010/002  uuuudduu      -3.108                                 1.82
100/010/001  uddd          -3.026                                 1.83
100/010/001  uduu          -3.002                                 1.83
100/011/003  uuuuddduuddd  -2.198                                 1.86
100/011/003  uuuudududddd  -1.834                                 1.86
100/011/003  uudduduududu  -1.465                                 1.85
100/011/002  udduduud      -1.447                                 1.88
100/011/003  uuddduuddduu  -0.836                                 1.85

The order that is called the lowest from here on, polymorph S196
uuuudduu in 100/011/002

Heisenberg fit, E = −Σ J s·s′ over pairs of unit spins within 13.5 Å, polymorph S196: 52 orders, rms energy 12.600 meV, rms miss of an order that is left out 0.900 meV
pair   distance (Å)  pairs a cell  J (meV)         error (meV)
Fe–Fe  4.08–4.10     6             0.117           0.061
Fe–Fe  7.07–7.11     6             -0.015          0.052
Fe–Fe  8.16–8.20     6             -0.287          0.040
Fe–Fe  10.80–10.82   8             -0.056          0.046
Fe–Fe  10.86–10.86   4             -0.056          0.048
Fe–Fe  12.23–12.23   2             not determined
Fe–Fe  12.30–12.30   4             -0.037          0.041
Fe–Ni  6.75–6.77     2             0.043           0.114
Fe–Ni  7.88–7.93     12            -0.075          0.042
Fe–Ni  9.77–9.80     10            -0.141          0.034
Fe–Ni  9.83–9.84     2             not determined
Fe–Ni  10.58–10.61   8             0.001           0.043
Fe–Ni  10.64–10.65   4             0.004           0.052
Fe–Ni  12.72–12.77   17            0.034           0.036
Fe–Ni  12.78–12.83   7             -0.054          0.050
Ni–Ni  4.08–4.11     6             3.142           0.064
Ni–Ni  7.07–7.11     6             0.078           0.051
Ni–Ni  8.16–8.20     6             -0.941          0.040
Ni–Ni  10.79–10.82   8             -0.047          0.045
Ni–Ni  10.85–10.87   4             0.014           0.049
Ni–Ni  12.23–12.23   2             not determined
Ni–Ni  12.29–12.30   4             -0.040          0.041




Classical Monte Carlo on the fitted couplings, without anisotropy, polymorph S196. Those that aren't determined keep the damped fit's own values. The order parameter m is the root of the spins' share in their strongest wavevector, and the other columns are the largest cell's. χ is from the net moment's mean square with nothing subtracted, so in a cell with a net moment it grows with the cell
T (K)  m, 480 spins  m, 896 spins  m, 3840 spins  C (k_B a spin)  χ (μB/T a spin)  net moment / saturation  wavevector
2      0.519         0.520         0.360          1.07            0.129            0.006                    0.1 0 0.75
2.62   0.547         0.519         0.399          1.32            0.135            0.007                    0.1 0 0.75
3.47   0.520         0.496         0.349          1.04            0.129            0.008                    0.1 0 0.75
4.61   0.497         0.501         0.326          0.90            0.124            0.009                    0.1 0 0
5.7    0.507         0.459         0.290          0.86            0.114            0.010                    0.1 0 0.25
7.57   0.457         0.428         0.250          0.86            0.116            0.011                    0.1 0 0.75
10     0.449         0.277         0.216          0.66            0.138            0.014                    0.1 0 0.75
12.4   0.398         0.262         0.159          0.65            0.127            0.015                    0.1 0 0.75

Peaks in that Monte Carlo, polymorph S196
spins  peak of m's variance (K)  maximum of smoothed C (K)  its height (k_B a spin)
480    6.52                      2.62                       1.29
896    8.61                      2.44                       1.42
3840   6.55                      2.62                       1.27
peak of m's variance for 8 sets of couplings drawn from the fit's errors, each cooled through half as many temperatures, 480 spins (K): 3.06, 3.06, 11.21, 3.79, 5.31, 4.52, 3.35, 3.94
their standard deviation (K): 2.71
m at the lowest temperature (2 K), from the smallest cell to the largest: 0.519, 0.520, 0.360
the largest cell's strongest wavevector at the 18 temperatures below the peak: 0.1 0 0.75 at 6; 0.1 0 0.5 at 5; 0.1 0 0.25 at 5; 0.1 0 0 at 2
its highest m there: 0.399, too low to establish an order with one wavevector

The lowest order after its own relaxation in r²SCAN+U+D4, polymorph S196. A supercell has its own k-mesh, so this energy doesn't compare with the primitive cell's
state         atoms  volume (Å³ an atom)  space group  E (eV)         gap (eV)  moments (μB)
lowest order  36     33.557               P1           -235314.39005  1.831     Fe +3.68,+3.68,-3.68,-3.68 Ni +1.62,+1.62,+1.62,+1.62 I |m| 0.00 to 0.13



Our DFT code, the lowest of the runs with spin–orbit coupling, polymorph S196. Fully relativistic potentials give this energy a zero of its own.
  R²SCAN+U gives a shell that isn't half full too little orbital moment, in an f shell by several times, so its orbital and total
  moments here are unreliable
Magnetization: |M| = 7.9555 μB,  M = (+7.9555, +0.0000, +0.0000) μB
E sigma→0 (E₀):  -235001.195986 eV
--- Hubbard shell moments (per corrected site; Tr N in electrons; μ in μ_B) ---
  shell 0 (Fe): Tr N=6.2947  μ_S=(+3.6889, +0.0002, -0.0002)  μ_L=(+0.0633, +0.0128, -0.0058)  μ=(+3.7522, +0.0130, -0.0060)
  shell 1 (Fe): Tr N=6.2958  μ_S=(+3.6876, -0.0002, +0.0002)  μ_L=(+0.0635, -0.0127, +0.0061)  μ=(+3.7512, -0.0129, +0.0063)
  shell 2 (Ni): Tr N=8.3962  μ_S=(+1.5864, -0.0000, -0.0000)  μ_L=(+0.0738, +0.0001, -0.0001)  μ=(+1.6603, +0.0001, -0.0001)
  shell 3 (Ni): Tr N=8.3938  μ_S=(+1.5892, +0.0000, -0.0000)  μ_L=(+0.0740, -0.0000, +0.0000)  μ=(+1.6632, -0.0000, +0.0000)
  shell 4 (Fe): Tr N=6.2955  μ_S=(-3.6879, -0.0002, +0.0002)  μ_L=(-0.0634, -0.0127, +0.0060)  μ=(-3.7513, -0.0129, +0.0061)
  (the other shells' lines are left out)

Our DFT code, high-frequency dielectric tensor by linear response in HSE06, polymorph S196, and the hybrid's share of exact exchange
  4.769   -0.001    0.007
 -0.001    4.861   -0.091
  0.007   -0.091    3.924
3 / trace = 3 / 13.553 = 0.221
Our DFT code warned that the k-mesh looks too coarse for this response.

On the structure relaxed in r2SCAN+EpsX+D4, polymorph S196 (36 atoms, Cm, 32.997 Å³ an atom). The gaps are between the points of a coarse k-mesh, and so are upper limits
method and order                E (eV)         gap (eV)  net moment (μB)  moments (μB)
r2SCAN+EpsX+D4, lowest order    -235309.15562  3.504     8.0              Fe +3.67,+3.67,-3.67,-3.67 Ni +1.63,+1.63,+1.63,+1.63 I |m| 0.00 to 0.13
r2SCAN+EpsX+D4, parallel spins  -235309.14094  3.494     24.0             Fe +3.68,+3.68,+3.68,+3.67 Ni +1.63,+1.63,+1.63,+1.63 I |m| 0.00 to 0.14
HSE06+D4, lowest order          -234997.40497  2.48      8.0              Fe +3.64,+3.64,-3.64,-3.63 Ni +1.56,+1.56,+1.56,+1.56 I |m| 0.00 to 0.15

The lowest order's own cell after that relaxation, and its moments over 0.3 μB, polymorph S196
a =  -4.1168   0.0001  -0.0019  (Å; length 4.117)
b =   0.0005  13.9963  -0.0062  (Å; length 13.996)
c =  -2.0481   3.7634 -20.6187  (Å; length 21.059)
element  fractional position   moment (μB)
Fe       0.7444 0.5305 0.8217  +3.67
Fe       0.2441 0.2804 0.8223  +3.67
Ni       0.0826 0.6941 0.1457  +1.63
Ni       0.5823 0.4445 0.1460  +1.63
Fe       0.7443 0.0304 0.8218  -3.67
Fe       0.2440 0.7804 0.8224  -3.67
Ni       0.0826 0.1941 0.1457  +1.63
Ni       0.5824 0.9444 0.1460  +1.63
